# A search for the first reaction for F2-1: Na13Li5Cu4Ag2Cl24

Its self-consistent runs, the preliminary ones and those for corrections included. Energies and band edges depend on the cutoff and k-points, and different programs and functionals share no zero
| Program | Functional | Cutoff (eV) | Cell | Å³/atom | k-points | Energy (eV) | Pressure (GPa) | Largest force (eV/Å) |
| --- | --- | --- | --- | --- | --- | --- | --- | --- |
| VASP | r2scan+rvv10 (spin) | 500 | Ag1Cl1 | 21.444 | 10 | −25.80402 |  | 0.0000 |
| VASP | r2scan+rvv10 | 600 | Ag1Cl1 | 20.829 | 8 | −25.82017 | 0.029 | 0.0000 |
| VASP | r2scan+rvv10 | 600 | Ag1Cl1 | 20.829 | 29 | −25.83056 | 0.046 | 0.0000 |
| VASP | r2scan+rvv10 (spin) | 500 | Cl4Cu3 | 20.841 | 8 | −59.62369 |  | 0.0148 |
| VASP | r2scan+rvv10 | 600 | Cl4Cu3 | 20.210 | 12 | −59.58396 | −0.015 | 0.0041 |
| VASP | r2scan+rvv10 (spin) | 500 | Cl4Cu3 | 20.210 | 18 | −59.60930 |  | 0.0197 |
| VASP | r2scan+rvv10 | 500 | Cl4Cu3 | 20.210 | 18 | −59.59861 |  | 0.0186 |
| VASP | r2scan+rvv10 (spin) | 500 | Cl4Cu3 | 20.210 | 18 | −59.60930 |  | 0.0210 |
| VASP | r2scan+rvv10 (spin) | 500 | Cl4Cu3 | 20.210 | 21 | −59.60930 |  | 0.0203 |
| VASP | r2scan+rvv10 (spin) | 600 | Cl4Cu3 | 20.210 | 48 | −59.61347 | 0.206 | 0.0221 |
| VASP | r2scan+rvv10 (spin) | 500 | Li1Cl1 | 16.998 | 10 | −14.03082 |  | 0.0000 |
| VASP | r2scan+rvv10 | 600 | Li1Cl1 | 16.451 | 10 | −14.03993 | −0.006 | 0.0000 |
| VASP | r2scan+rvv10 | 600 | Li1Cl1 | 16.451 | 35 | −14.04104 | 0.012 | 0.0000 |
| VASP | r2scan+rvv10 (spin) | 500 | Na1Cl1 | 21.943 | 10 | −13.30872 |  | 0.0000 |
| VASP | r2scan+rvv10 | 600 | Na1Cl1 | 21.407 | 8 | −13.31157 | 0.001 | 0.0000 |
| VASP | r2scan+rvv10 | 600 | Na1Cl1 | 21.407 | 22 | −13.31332 | 0.087 | 0.0000 |
| VASP | r2scan+rvv10 (spin) | 500 | Si4Cl16 | 35.023 | 6 | −155.75667 |  | 0.0757 |
| VASP | r2scan+rvv10 | 600 | Si4Cl16 | 27.500 | 4 | −156.29109 | −0.043 | 0.0113 |
| VASP | r2scan+rvv10 | 600 | Si4Cl16 | 27.277 | 5 | −156.29468 | 0.009 | 0.0015 |
| VASP | r2scan+rvv10 | 600 | Si4Cl16 | 27.277 | 15 | −156.29579 | 0.082 | 0.0022 |
| VASP | r2scan+rvv10 (spin) | 500 | Cu16Si4 | 11.700 | 4 | −205.63781 |  | 0.0251 |
| VASP | r2scan+rvv10 | 600 | Cu16Si4 | 11.544 | 6 | −205.21808 | 0.128 | 0.0027 |
| VASP | r2scan+rvv10 (spin) | 500 | Cu16Si4 | 11.544 | 11 | −205.45634 |  | 0.2120 |
| VASP | r2scan+rvv10 | 500 | Cu16Si4 | 11.544 | 11 | −205.45634 |  | 0.2120 |
| VASP | r2scan+rvv10 | 600 | Cu16Si4 | 11.544 | 22 | −205.35483 | −0.018 | 0.1919 |
| VASP | r2scan+rvv10 (spin) | 500 | Cu7Si1 | 11.524 | 8 | −82.77295 |  | 0.0000 |
| VASP | r2scan+rvv10 | 600 | Cu7Si1 | 11.352 | 10 | −82.78563 | 0.033 | 0.0000 |
| VASP | r2scan+rvv10 (spin) | 500 | Cu7Si1 | 11.352 | 20 | −82.89633 |  | 0.0000 |
| VASP | r2scan+rvv10 | 500 | Cu7Si1 | 11.352 | 20 | −82.89634 |  | 0.0000 |
| VASP | r2scan+rvv10 | 600 | Cu7Si1 | 11.352 | 29 | −82.88746 | 0.159 | 0.0000 |
| VASP | r2scan+rvv10 (spin) | 500 | Si8Cu30 | 11.723 | 4 | −389.61395 |  | 0.0376 |
| VASP | r2scan+rvv10 | 600 | Si8Cu30 | 11.544 | 4 | −389.44534 | 0.117 | 0.0029 |
| VASP | r2scan+rvv10 (spin) | 500 | Si8Cu30 | 11.544 | 8 | −389.62526 |  | 0.0401 |
| VASP | r2scan+rvv10 | 500 | Si8Cu30 | 11.544 | 8 | −389.62529 |  | 0.0396 |
| VASP | r2scan+rvv10 | 600 | Si8Cu30 | 11.544 | 10 | −389.33447 | −0.018 | 0.0331 |
| VASP | r2scan+rvv10 (spin) | 500 | Na5Cl6Li1 | 21.153 | 10 | −80.46149 |  | 0.0303 |
| VASP | r2scan+rvv10 | 600 | Na5Cl6Li1 | 20.565 | 8 | −80.49197 | 0.021 | 0.0051 |
| VASP | r2scan+rvv10 | 600 | Na5Cl6Li1 | 20.565 | 33 | −80.49394 | 0.132 | 0.0044 |
